# More states and competing phases in DFT: Cs5K5Rb6Tl5Au6Cl18F9

DFT here is VASP in r²SCAN+rVV10.

CsAuCl3, as DFT relaxed it:
I4/mmm; a 7.339, b 7.339, c 10.801, α 90.0, β 90.0, γ 90.0
Cs 4d 0.500 0.000 0.750
Au 2b 0.500 0.500 0.000
Au 2a 0.000 0.000 0.000
Cl 4e 0.500 0.500 0.786
Cl 8h 0.226 0.774 0.000
Cs has 12 Cl at 3.69–3.75 Å; Au has 2 or 4 Cl at 2.31–2.34 Å.

The relaxation of CsAuCl3 on the coarser k-mesh, printed by the script:
step   energy/eV  volume/Å³  force/(eV/Å)  pressure/GPa  cycles
   1  -198.83579    301.962        0.1502        -0.856       9
   2  -198.85351    295.963        0.1515        -0.517      11
   3   -198.8628    290.887        0.0034         0.088      10

VASP's OSZICAR for CsAuCl3, on the final 4×4×4 k-mesh:
       N       E                     dE             d eps       ncg     rms          rms(c)
DAV:   1    -0.198891229057E+03   -0.19889E+03   -0.28377E+00  2448   0.102E+01    0.529E+00
DAV:   2    -0.198861347313E+03    0.29882E-01   -0.16453E-01  2904   0.683E+00    0.437E+00
DAV:   3    -0.198867987629E+03   -0.66403E-02   -0.96113E-02  3152   0.283E+00    0.169E+00
DAV:   4    -0.198865418458E+03    0.25692E-02   -0.28867E-02  2944   0.300E+00    0.314E-01
DAV:   5    -0.198865217534E+03    0.20092E-03   -0.48603E-03  2752   0.834E-01    0.132E-01
DAV:   6    -0.198865154540E+03    0.62995E-04   -0.10891E-03  3200   0.502E-01    0.514E-02
DAV:   7    -0.198865170069E+03   -0.15529E-04   -0.15896E-04  2696   0.858E-02    0.272E-02
DAV:   8    -0.198865170016E+03    0.52081E-07   -0.28517E-06  1456   0.404E-02
   1 F= -.19886517E+03 E0= -.19886517E+03  d E =-.513139E-17

RbAuCl3, as DFT relaxed it:
C2/m; a 12.151, b 6.904, c 7.843, α 90.0, β 120.4, γ 90.0
Rb 4i 0.737 0.000 0.239
Au 2a 0.000 0.000 0.000
Au 2d 0.000 0.500 0.500
Cl 8j 0.533 0.262 0.819
Cl 4i 0.781 0.500 0.355
Rb has 9 Cl at 3.30–3.57 Å; Au has 2 or 4 Cl at 2.30–2.33 Å.

The relaxation of RbAuCl3 on the coarser k-mesh, printed by the script:
step   energy/eV  volume/Å³  force/(eV/Å)  pressure/GPa  cycles
   1   -177.4399    294.196        0.1609        -0.837       9
   2  -177.45597    288.348        0.1638        -0.541      15
   3  -177.47068     282.65        0.0101         0.126      19
   4  -177.47096    283.606        0.0032         0.059      19

VASP's OSZICAR for RbAuCl3, on the final 4×5×4 k-mesh:
       N       E                     dE             d eps       ncg     rms          rms(c)
DAV:   1    -0.177576669880E+03   -0.17758E+03   -0.30167E+00  8304   0.249E+01    0.208E+01
DAV:   2    -0.177461973844E+03    0.11470E+00   -0.57460E-01  9632   0.159E+01    0.136E+01
DAV:   3    -0.177472263362E+03   -0.10290E-01   -0.14500E-01  8960   0.231E+00    0.172E+00
DAV:   4    -0.177473671654E+03   -0.14083E-02   -0.16593E-02 10536   0.112E+00    0.938E-01
DAV:   5    -0.177473847162E+03   -0.17551E-03   -0.27728E-03 10080   0.713E-01    0.314E-01
DAV:   6    -0.177473773474E+03    0.73688E-04   -0.75239E-04 10168   0.481E-01    0.449E-01
DAV:   7    -0.177473776676E+03   -0.32019E-05   -0.15954E-04  9472   0.776E-02    0.120E-01
DAV:   8    -0.177473780454E+03   -0.37778E-05   -0.31444E-05  7616   0.674E-02    0.835E-02
DAV:   9    -0.177473778500E+03    0.19537E-05   -0.11159E-05  5800   0.564E-02
   1 F= -.17747378E+03 E0= -.17747378E+03  d E =-.298160E-50

CsAuCl4, as DFT relaxed it:
C2/c; a 12.750, b 6.098, c 9.770, α 90.0, β 104.2, γ 90.0
Cs 4e 0.000 0.712 0.250
Au 4d 0.750 0.250 0.000
Cl 8f 0.566 0.286 0.928
Cl 8f 0.728 0.958 0.141
Cs has 10 Cl at 3.48–3.68 Å; Au has 4 Cl at 2.29–2.31 Å.

The relaxation of CsAuCl4 on the coarser k-mesh, printed by the script:
step   energy/eV  volume/Å³  force/(eV/Å)  pressure/GPa  cycles
   1  -211.51285    390.487        0.0996        -0.744      12
   2  -211.54013    382.729         0.097        -0.555      11
   3  -211.56687    365.905        0.0507          0.05      11
   4  -211.56945     368.18        0.0066         0.064      10

VASP's OSZICAR for CsAuCl4, on the final 4×4×3 k-mesh:
       N       E                     dE             d eps       ncg     rms          rms(c)
DAV:   1    -0.211618400498E+03   -0.21162E+03   -0.34122E+00  3350   0.941E+00    0.509E+00
DAV:   2    -0.211563994223E+03    0.54406E-01   -0.25005E-01  4632   0.876E+00    0.511E+00
DAV:   3    -0.211568704675E+03   -0.47105E-02   -0.70183E-02  4100   0.122E+00    0.378E+00
DAV:   4    -0.211577513055E+03   -0.88084E-02   -0.37355E-02  4560   0.357E+00    0.665E-01
DAV:   5    -0.211569498250E+03    0.80148E-02   -0.11575E-02  4232   0.221E+00    0.204E-01
DAV:   6    -0.211569437150E+03    0.61100E-04   -0.70247E-03  5024   0.608E-01    0.770E-02
DAV:   7    -0.211569510424E+03   -0.73274E-04   -0.28754E-04  3992   0.118E-01    0.479E-02
DAV:   8    -0.211569501719E+03    0.87048E-05   -0.50326E-05  3864   0.141E-01    0.174E-02
DAV:   9    -0.211569501115E+03    0.60395E-06   -0.13798E-05  2528   0.431E-02
   1 F= -.21156950E+03 E0= -.21156950E+03  d E =-.407515E-13

AuCl, as DFT relaxed it:
I41/amd (origin choice 1); a 6.728, b 6.728, c 8.603, α 90.0, β 90.0, γ 90.0
Au 8c 0.250 0.500 0.375
Cl 8e 0.000 0.000 0.691
Au has 2 Cl at 2.31 Å.

The relaxation of AuCl on the coarser k-mesh, printed by the script:
step   energy/eV  volume/Å³  force/(eV/Å)  pressure/GPa  cycles
   1  -223.06669    207.468        0.0081        -1.062       9
   2  -223.09241    203.345        0.0059        -0.712      13
   3  -223.11717     194.03        0.0166         0.077      11
   4  -223.11736    194.714         0.004         0.057      12

VASP's OSZICAR for AuCl, on the final 5×5×5 k-mesh:
       N       E                     dE             d eps       ncg     rms          rms(c)
DAV:   1    -0.223147315297E+03   -0.22315E+03   -0.23739E+00  3608   0.136E+01    0.708E+00
DAV:   2    -0.223122004954E+03    0.25310E-01   -0.15082E-01  4432   0.593E+00    0.520E+00
DAV:   3    -0.223126743888E+03   -0.47389E-02   -0.70839E-02  4264   0.259E+00    0.400E-01
DAV:   4    -0.223122301466E+03    0.44424E-02   -0.21450E-02  4216   0.241E+00    0.156E-01
DAV:   5    -0.223122509012E+03   -0.20755E-03   -0.27583E-03  3936   0.464E-01    0.854E-02
DAV:   6    -0.223122518060E+03   -0.90485E-05   -0.20577E-04  4568   0.178E-01    0.457E-02
DAV:   7    -0.223122526820E+03   -0.87600E-05   -0.21478E-05  3240   0.475E-02    0.163E-02
DAV:   8    -0.223122529213E+03   -0.23929E-05   -0.90108E-07  1872   0.174E-02
   1 F= -.22312253E+03 E0= -.22312253E+03  d E =-.192625E-87

RbF, as DFT relaxed it:
Fm-3m; a 5.595, b 5.595, c 5.595, α 90.0, β 90.0, γ 90.0
Rb 4a 0.000 0.000 0.000
F 4b 0.500 0.000 0.000
Rb has 6 F at 2.80 Å.

The relaxation of RbF on the coarser k-mesh, printed by the script:
step  energy/eV  volume/Å³  force/(eV/Å)  pressure/GPa  cycles
   1  -24.49547     44.663             0        -0.603       9
   2  -24.49707     43.775             0          0.02      12

VASP's OSZICAR for RbF, on the final 7×7×7 k-mesh:
       N       E                     dE             d eps       ncg     rms          rms(c)
DAV:   1    -0.244984874061E+02   -0.24498E+02   -0.26954E-01  1360   0.251E+00    0.429E+00
DAV:   2    -0.244972652112E+02    0.12222E-02   -0.17922E-02  2240   0.725E-01    0.225E+00
DAV:   3    -0.244971935585E+02    0.71653E-04   -0.55967E-03  1840   0.242E-01    0.264E+00
DAV:   4    -0.244969980265E+02    0.19553E-03   -0.77911E-04  2048   0.879E-02    0.518E-01
DAV:   5    -0.244971034469E+02   -0.10542E-03   -0.25772E-04  2192   0.568E-02    0.837E-01
DAV:   6    -0.244970865750E+02    0.16872E-04   -0.81025E-05  2016   0.229E-02    0.380E-02
DAV:   7    -0.244970861649E+02    0.41015E-06   -0.17853E-06  1600   0.550E-03
   1 F= -.24497086E+02 E0= -.24497086E+02  d E =-.249879E-35

TlF, as DFT relaxed it:
Pbcm; a 6.059, b 5.404, c 5.029, α 90.0, β 90.0, γ 90.0
Tl 4d 0.261 0.513 0.250
F 4d 0.863 0.569 0.250
Tl has 4 F at 2.43–2.66 Å.

The relaxation of TlF on the coarser k-mesh, printed by the script:
step   energy/eV  volume/Å³  force/(eV/Å)  pressure/GPa  cycles
   1  -236.75208    172.669        0.0227        -0.861       9
   2  -236.76683    169.235        0.0194        -0.576      11
   3  -236.77516    162.963        0.0171         0.175      11
   4  -236.77628    164.659        0.0065        -0.056      12

VASP's OSZICAR for TlF, on the final 5×4×4 k-mesh:
       N       E                     dE             d eps       ncg     rms          rms(c)
DAV:   1    -0.236837207779E+03   -0.23684E+03   -0.23156E+00  3904   0.238E+01    0.197E+00
DAV:   2    -0.236774208598E+03    0.62999E-01   -0.27816E-01  5304   0.897E+00    0.454E-01
DAV:   3    -0.236774934192E+03   -0.72559E-03   -0.39490E-02  4758   0.188E+00    0.255E-01
DAV:   4    -0.236775097362E+03   -0.16317E-03   -0.39987E-03  5600   0.638E-01    0.144E-01
DAV:   5    -0.236775024468E+03    0.72894E-04   -0.12323E-03  5256   0.514E-01    0.453E-02
DAV:   6    -0.236774966104E+03    0.58364E-04   -0.14307E-04  5064   0.178E-01    0.131E-02
DAV:   7    -0.236774974715E+03   -0.86111E-05   -0.32934E-05  4552   0.559E-02    0.639E-03
DAV:   8    -0.236774978040E+03   -0.33252E-05   -0.27095E-06  1880   0.361E-02    0.130E-03
DAV:   9    -0.236774977536E+03    0.50457E-06   -0.12300E-06  1832   0.154E-02
   1 F= -.23677498E+03 E0= -.23677498E+03  d E =-.296886-105

CsCl, as DFT relaxed it:
Pm-3m; a 4.085, b 4.085, c 4.085, α 90.0, β 90.0, γ 90.0
Cs 1a 0.000 0.000 0.000
Cl 1b 0.500 0.500 0.500
Cs has 8 Cl at 3.54 Å.

The relaxation of CsCl on the coarser k-mesh, printed by the script:
step  energy/eV  volume/Å³  force/(eV/Å)  pressure/GPa  cycles
   1  -36.63282     71.138             0        -0.738       6
   2  -36.63814     69.725             0        -0.378      11
   3  -36.64001     68.144             0         0.084      11

VASP's OSZICAR for CsCl, on the final 6×6×6 k-mesh:
       N       E                     dE             d eps       ncg     rms          rms(c)
DAV:   1    -0.366392845133E+02   -0.36639E+02   -0.39684E-01  1312   0.259E+00    0.147E+00
DAV:   2    -0.366399583766E+02   -0.67386E-03   -0.67463E-03  1824   0.420E-01    0.980E-01
DAV:   3    -0.366402564879E+02   -0.29811E-03   -0.11122E-03  1552   0.120E-01    0.171E-01
DAV:   4    -0.366402760508E+02   -0.19563E-04   -0.61549E-05  1472   0.338E-02    0.844E-02
DAV:   5    -0.366402853504E+02   -0.92996E-05   -0.81072E-06  1776   0.110E-02    0.195E-02
DAV:   6    -0.366402859172E+02   -0.56683E-06   -0.98026E-07  1504   0.319E-03
   1 F= -.36640286E+02 E0= -.36640286E+02  d E =-.365901E-19

Cs2TlCl5, as DFT relaxed it:
Pnma; a 9.218, b 7.455, c 14.912, α 90.0, β 90.0, γ 90.0
Cs 4c 0.968 0.250 0.797
Cs 4c 0.824 0.750 0.579
Tl 4c 0.810 0.750 0.929
Cl 4a 0.000 0.000 0.000
Cl 8d 0.653 0.491 0.875
Cl 4c 0.698 0.750 0.086
Cl 4c 0.978 0.750 0.797
Cs has 10 or 11 Cl at 3.51–4.23 Å; Tl has 6 Cl at 2.51–2.76 Å.

The relaxation of Cs2TlCl5 on the coarser k-mesh, printed by the script:
step   energy/eV  volume/Å³  force/(eV/Å)  pressure/GPa  cycles
   1  -590.21177   1058.281        0.0346         -0.45       9
   2  -590.25991   1037.255        0.0366        -0.115      10
   3  -590.27063   1024.666        0.0072         0.094       9

VASP's OSZICAR for Cs2TlCl5, on the final 3×3×2 k-mesh:
       N       E                     dE             d eps       ncg     rms          rms(c)
DAV:   1    -0.590308595146E+03   -0.59031E+03   -0.62252E+00  3856   0.105E+01    0.462E+00
DAV:   2    -0.590306241368E+03    0.23538E-02   -0.38676E-01  4512   0.285E+00    0.353E+00
DAV:   3    -0.590305296529E+03    0.94484E-03   -0.41891E-02  4264   0.772E-01    0.181E+00
DAV:   4    -0.590307443943E+03   -0.21474E-02   -0.13440E-02  4616   0.390E-01    0.245E-01
DAV:   5    -0.590307348225E+03    0.95718E-04   -0.85608E-04  4312   0.118E-01    0.129E-01
DAV:   6    -0.590307385753E+03   -0.37528E-04   -0.75360E-04  4592   0.782E-02    0.290E-02
DAV:   7    -0.590307371178E+03    0.14576E-04   -0.68348E-05  3528   0.329E-02    0.169E-02
DAV:   8    -0.590307372742E+03   -0.15638E-05   -0.43652E-05  3000   0.171E-02
   1 F= -.59030737E+03 E0= -.59030737E+03  d E =-.232025E-50

K3TlF6, as DFT relaxed it:
P21/c; a 6.203, b 6.549, c 10.638, α 90.0, β 124.1, γ 90.0
K 2b 0.500 0.500 0.500
K 4e 0.723 0.939 0.744
Tl 2c 0.000 0.000 0.500
F 4e 0.335 0.177 0.551
F 4e 0.245 0.728 0.575
F 4e 0.106 0.062 0.728
K has 6 or 7 F at 2.54–3.05 Å; Tl has 6 F at 2.17–2.18 Å.

The relaxation of K3TlF6 on the coarser k-mesh, printed by the script:
step   energy/eV  volume/Å³  force/(eV/Å)  pressure/GPa  cycles
   1  -241.58415    367.178        0.0255        -0.877       8
   2  -241.60885    359.881        0.0195        -0.184      11
   3  -241.61147    357.761         0.013        -0.009      12

VASP's OSZICAR for K3TlF6, on the final 4×4×3 k-mesh:
       N       E                     dE             d eps       ncg     rms          rms(c)
DAV:   1    -0.241639789193E+03   -0.24164E+03   -0.44013E+00  6088   0.205E+01    0.214E+00
DAV:   2    -0.241608180051E+03    0.31609E-01   -0.33868E-01  7872   0.557E+00    0.139E+00
DAV:   3    -0.241610657604E+03   -0.24776E-02   -0.23468E-02  7240   0.118E+00    0.771E-01
DAV:   4    -0.241611530068E+03   -0.87246E-03   -0.51566E-03  7680   0.506E-01    0.176E-01
DAV:   5    -0.241611625261E+03   -0.95193E-04   -0.72850E-04  7904   0.296E-01    0.146E-01
DAV:   6    -0.241611687856E+03   -0.62596E-04   -0.21509E-04  8112   0.127E-01    0.493E-02
DAV:   7    -0.241611637866E+03    0.49990E-04   -0.15535E-04  6704   0.996E-02    0.742E-03
DAV:   8    -0.241611639520E+03   -0.16534E-05   -0.83756E-06  3960   0.301E-02
   1 F= -.24161164E+03 E0= -.24161164E+03  d E =-.665792E-32

Rb3TlF6, as DFT relaxed it:
P21/c; a 11.195, b 6.644, c 10.713, α 90.0, β 107.6, γ 90.0
Rb 4e 0.304 0.449 0.259
Rb 4e 0.327 0.946 0.114
Rb 4e 0.100 0.983 0.366
Tl 2a 0.000 0.500 0.500
Tl 2d 0.500 0.500 0.000
F 4e 0.122 0.198 0.142
F 4e 0.345 0.308 0.004
F 4e 0.882 0.996 0.125
F 4e 0.502 0.645 0.185
F 4e 0.352 0.796 0.397
F 4e 0.106 0.764 0.603
Rb has 8 or 10 F at 2.64–3.41 Å; Tl has 6 F at 2.14–2.22 Å.

The relaxation of Rb3TlF6 on the coarser k-mesh, printed by the script:
step   energy/eV  volume/Å³  force/(eV/Å)  pressure/GPa  cycles
   1  -575.59528     777.31         0.044        -0.618      13
   2  -575.63445    761.858        0.0395        -0.001      24
   3   -575.6438    759.518        0.0335        -0.055      24

VASP's OSZICAR for Rb3TlF6, on the final 4×3×2 k-mesh:
       N       E                     dE             d eps       ncg     rms          rms(c)
DAV:   1    -0.575611979786E+03   -0.57561E+03   -0.65580E+00  7108   0.159E+01    0.110E+01
DAV:   2    -0.575637501255E+03   -0.25521E-01   -0.67834E-01 10160   0.349E+00    0.995E+00
DAV:   3    -0.575661119921E+03   -0.23619E-01   -0.28896E-01  9032   0.275E+00    0.418E+00
DAV:   4    -0.575644711849E+03    0.16408E-01   -0.12315E-01  8776   0.187E+00    0.163E+00
DAV:   5    -0.575646074664E+03   -0.13628E-02   -0.14125E-02 10080   0.463E-01    0.163E+00
DAV:   6    -0.575646152850E+03   -0.78186E-04   -0.30516E-03  9704   0.263E-01    0.485E-01
DAV:   7    -0.575646163288E+03   -0.10438E-04   -0.55538E-04  9840   0.119E-01    0.283E-01
DAV:   8    -0.575646142447E+03    0.20841E-04   -0.17567E-04  8152   0.673E-02    0.549E-02
DAV:   9    -0.575646162039E+03   -0.19591E-04   -0.24347E-05  4480   0.325E-02    0.716E-02
DAV:  10    -0.575646155582E+03    0.64571E-05   -0.12906E-05  4328   0.257E-02
   1 F= -.57564616E+03 E0= -.57564616E+03  d E =-.218542E-26

Cs3Tl2Cl9, as DFT relaxed it:
R-3c; a 12.765, b 12.765, c 18.075, α 90.0, β 90.0, γ 120.0
Cs 18e 0.005 0.333 0.083
Tl 12c 0.333 0.667 0.314
Cl 18e 0.175 0.667 0.417
Cl 36f 0.159 0.488 0.253
Cs has 12 Cl at 3.61–3.75 Å; Tl has 6 Cl at 2.51–2.74 Å.

The relaxation of Cs3Tl2Cl9 on the coarser k-mesh, printed by the script:
step   energy/eV  volume/Å³  force/(eV/Å)  pressure/GPa  cycles
   1  -516.74628    889.144        0.0646        -0.651       8
   2  -516.80706    871.474        0.0625        -0.372      10
   3  -516.84088    850.225        0.0131         0.025      10

VASP's OSZICAR for Cs3Tl2Cl9, on the final 3×3×3 k-mesh:
       N       E                     dE             d eps       ncg     rms          rms(c)
DAV:   1    -0.516848271857E+03   -0.51685E+03   -0.55904E+00  2760   0.115E+01    0.423E+00
DAV:   2    -0.516839873991E+03    0.83979E-02   -0.30317E-01  3184   0.287E+00    0.323E+00
DAV:   3    -0.516840245117E+03   -0.37113E-03   -0.29263E-02  2888   0.701E-01    0.170E+00
DAV:   4    -0.516841867465E+03   -0.16223E-02   -0.78871E-03  2616   0.363E-01    0.179E-01
DAV:   5    -0.516841950872E+03   -0.83407E-04   -0.75188E-04  3088   0.141E-01    0.781E-02
DAV:   6    -0.516841974265E+03   -0.23393E-04   -0.18847E-04  2928   0.469E-02    0.252E-02
DAV:   7    -0.516841972116E+03    0.21487E-05   -0.44434E-05  2168   0.241E-02
   1 F= -.51684197E+03 E0= -.51684197E+03  d E =-.109783-123
